# Powder patterns and thermal motion: La2Cr5O18, polymorph S5

DFT here is VASP in r²SCAN+rVV10.

The nominal charges in La2Cr5O18 are La +3, Cr +6 and O -2.

Conventional cell of polymorph S5 at 300 K, from DFT's static cell and the learned potential's expansion by zero-point and thermal motion together
| Space group | a (Å) | b | c | α (°) | β | γ |
| --- | --- | --- | --- | --- | --- | --- |
| P1 | 8.982 | 9.033 | 10.669 | 72.0 | 68.8 | 85.9 |

Its highest X-ray peaks from 2θ = 3.1° to 70°, simulated for a wavelength of 1.5406 Å and lines 0.12° wide, each given by the reflection that adds the most at its top, and how far the learned potential's own cell would shift that
| h k l | d (Å) | 2θ (°) | Peak's height (highest = 100) | Shift in 2θ (°) |
| --- | --- | --- | --- | --- |
| 1 1 0 | 5.861 | 15.10 | 50 | −0.10 |
| 0 1 2 | 4.814 | 18.42 | 57 | −0.18 |
| 1 2 0 | 3.751 | 23.70 | 55 | −0.15 |
| 2 −1 2 | 3.303 | 26.97 | 100 | −0.05 |
| 2 2 2 | 3.245 | 27.47 | 58 | −0.13 |
| 1 1 −2 | 3.062 | 29.14 | 47 | −0.25 |

Mean square displacements in S5 at 300 K, in the learned potential (Å²)
| O | Cr | La |
| --- | --- | --- |
| 0.0239 | 0.0118 | 0.0093 |

Limits and warnings
Texture, absorption, anomalous scattering and diffuse scattering are left out.
In S5 47% of the rms force at 600 K isn't harmonic, so its values at that temperature and above are rough.
No separate long-range electric term is added to the phonons, so the splitting of longitudinal from transverse optical modes is missing at Γ and rough near it.


DFT did not finish relaxing S5, so its peaks' angles, and their shifts in the learned potential's cell, are for a cell that isn't
  at DFT's minimum.